# A pull to the peak of the stress for S1: Lu2Cr3I12F3

Its self-consistent runs, the preliminary ones and those for corrections included. Energies and band edges depend on the program, functional, cutoff and k-points. A gap that is reported also takes in k-points off these meshes. This build of our DFT code has its own zero of energy, so its totals and levels can't be compared with an earlier build's, and its gaps can differ too
| Program | Functional | Cutoff (eV) | Cell | Å³/atom | k-points | Energy (eV) | Band edges on its mesh (eV) | Pressure (GPa) | Largest force (eV/Å) |
| --- | --- | --- | --- | --- | --- | --- | --- | --- | --- |
| Our DFT code | r2scan+rvv10 (spin) | 500 | Lu4Cr6I24F6 | 34.441 | 4 | −134.20363 | −6.4271 −5.0949 | −0.328 | 0.1754 |
| Our DFT code | r2scan+rvv10 (spin) | 500 | Lu4Cr6I24F6 | 33.997 | 4 | −134.22535 | −6.3894 −5.0929 | −0.000 | 0.0009 |
| Our DFT code | r2scan+rvv10 (spin) | 500 | Lu4Cr6I24F6 | 33.997 | 13 | −134.22729 | −6.3878 −5.1181 | −0.001 | 0.0009 |
| Our DFT code | r2scan+rvv10 (spin) | 500 | Lu4Cr6I24F6 | 34.145 | 6 | −134.21149 | −6.3841 −5.1190 | −0.129 | 0.0005 |
| Our DFT code | r2scan+rvv10 (spin) | 500 | Lu4Cr6I24F6 | 34.527 | 6 | −134.19082 | −6.4018 −5.1298 | −0.348 | 0.0012 |
| Our DFT code | r2scan+rvv10 (spin) | 500 | Lu4Cr6I24F6 | 34.442 | 6 | −134.20476 | −6.4076 −5.1144 | −0.181 | 0.0004 |
| Our DFT code | r2scan+rvv10 (spin) | 500 | Lu4Cr6I24F6 | 34.143 | 6 | −134.20769 | −6.3982 −5.1085 | −0.123 | 0.0005 |
| Our DFT code | r2scan+rvv10 (spin) | 500 | Lu4Cr6I24F6 | 34.123 | 6 | −134.21152 | −6.3829 −5.1186 | −0.121 | 0.0005 |
| Our DFT code | r2scan+rvv10 (spin) | 500 | Lu4Cr6I24F6 | 34.479 | 6 | −133.98753 | −6.3609 −5.1341 | −0.450 | 0.0017 |
| Our DFT code | r2scan+rvv10 (spin) | 500 | Lu4Cr6I24F6 | 34.536 | 6 | −133.98771 | −6.3652 −5.1338 | −0.471 | 0.0014 |
| Our DFT code | r2scan+rvv10 (spin) | 500 | Lu4Cr6I24F6 | 35.042 | 6 | −133.30994 | −6.2922 −5.1829 | −0.872 | 0.0020 |
| Our DFT code | r2scan+rvv10 (spin) | 500 | Lu4Cr6I24F6 | 35.112 | 6 | −133.31029 | −6.3002 −5.1854 | −0.902 | 0.0005 |
| Our DFT code | r2scan+rvv10 (spin) | 500 | Lu4Cr6I24F6 | 35.640 | 6 | −132.25453 | −6.1990 −5.2470 | −1.265 | 0.0004 |
| Our DFT code | r2scan+rvv10 (spin) | 500 | Lu4Cr6I24F6 | 35.640 | 12 | −132.25486 | −6.1993 −5.2561 | −1.265 | 0.0004 |
| Our DFT code | r2scan+rvv10 (spin) | 500 | Lu4Cr6I24F6 | 36.123 | 12 | −130.87591 | −6.0916 −5.3324 | −1.572 | 0.0042 |
| Our DFT code | r2scan+rvv10 (spin) | 500 | Lu4Cr6I24F6 | 36.255 | 12 | −130.87728 | −6.1096 −5.3351 | −1.626 | 0.0029 |
| Our DFT code | r2scan+rvv10 (spin) | 500 | Lu4Cr6I24F6 | 36.830 | 12 | −129.23145 | −6.0157 −5.4232 | −1.931 | 0.0060 |
| Our DFT code | r2scan+rvv10 (spin) | 500 | Lu4Cr6I24F6 | 36.771 | 12 | −129.23209 | −6.0150 −5.4273 | −1.917 | 0.0053 |
| Our DFT code | r2scan+rvv10 (spin) | 500 | Lu4Cr6I24F6 | 37.245 | 12 | −127.39011 | −5.8904 −5.4998 | −2.060 | 0.0112 |
| Our DFT code | r2scan+rvv10 (spin) | 500 | Lu4Cr6I24F6 | 37.207 | 12 | −129.18899 | −5.7270 −5.4356 | −0.414 | 0.0062 |
| Our DFT code | r2scan+rvv10 (spin) | 500 | Lu4Cr6I24F6 | 36.696 | 12 | −129.71346 | −5.8051 −5.5253 | −0.451 | 0.0079 |
| Our DFT code | r2scan+rvv10 (spin) | 500 | Lu4Cr6I24F6 | 36.479 | 12 | −129.94726 | −5.7639 −5.5759 | −0.223 | 0.0053 |
| Our DFT code | r2scan+rvv10 (spin) | 500 | Lu4Cr6I24F6 | 36.879 | 12 | −130.02024 | −5.7353 −5.5990 | −0.131 | 0.0093 |
| Our DFT code | r2scan+rvv10 (spin) | 500 | Lu4Cr6I24F6 | 37.088 | 12 | −130.02294 | −5.7482 −5.5995 | −0.195 | 0.0069 |
| Our DFT code | r2scan+rvv10 (spin) | 500 | Lu4Cr6I24F6 | 37.120 | 12 | −130.02398 | −5.7493 −5.5986 | −0.189 | 0.0050 |
| Our DFT code | r2scan+rvv10 (spin) | 500 | Lu4Cr6I24F6 | 37.139 | 12 | −130.02447 | −5.7493 −5.5980 | −0.179 | 0.0031 |
| Our DFT code | r2scan+rvv10 (spin) | 500 | Lu4Cr6I24F6 | 36.518 | 12 | −130.08436 | −6.0636 −5.3818 | −1.782 | 0.0111 |
| Our DFT code | r2scan+rvv10 (spin) | 500 | Lu4Cr6I24F6 | 37.013 | 12 | −128.32925 | −5.9630 −5.4726 | −2.034 | 0.0048 |
| Our DFT code | r2scan+rvv10 (spin) | 500 | Lu4Cr6I24F6 | 36.947 | 12 | −128.32986 | −5.9684 −5.4736 | −2.033 | 0.0054 |
| Our DFT code | r2scan+rvv10 (spin) | 500 | Lu4Cr6I24F6 | 36.861 | 12 | −128.78641 | −5.9937 −5.4532 | −1.979 | 0.0055 |
| Our DFT code | r2scan+rvv10 (spin) | 500 | Lu4Cr6I24F6 | 37.030 | 12 | −127.86429 | −5.9442 −5.4983 | −2.077 | 0.0113 |
| Our DFT code | r2scan+rvv10 (spin) | 500 | Lu4Cr6I24F6 | 36.975 | 12 | −127.86539 | −5.9466 −5.4969 | −2.089 | 0.0087 |
| Our DFT code | r2scan+rvv10 (spin) | 500 | Lu4Cr6I24F6 | 36.849 | 12 | −127.86662 | −5.9445 −5.4906 | −2.105 | 0.0030 |
| Our DFT code | r2scan+rvv10 (spin) | 500 | Lu4Cr6I24F6 | 35.863 | 12 | −129.55753 | −5.7406 −5.4268 | −0.290 | 0.0030 |
| Our DFT code | r2scan+rvv10 (spin) | 500 | Lu4Cr6I24F6 | 34.826 | 12 | −129.62749 | −5.7546 −5.4869 | 0.105 | 0.0067 |
| Our DFT code | r2scan+rvv10 (spin) | 500 | Lu4Cr6I24F6 | 35.164 | 12 | −129.86607 | −5.7271 −5.5438 | 0.100 | 0.0035 |
| Our DFT code | r2scan+rvv10 (spin) | 500 | Lu4Cr6I24F6 | 35.990 | 12 | −130.02136 | −5.7179 −5.5806 | −0.038 | 0.0119 |
| Our DFT code | r2scan+rvv10 (spin) | 500 | Lu4Cr6I24F6 | 36.633 | 12 | −130.05637 | −5.7389 −5.5887 | −0.176 | 0.0033 |
| Our DFT code | r2scan+rvv10 (spin) | 500 | Lu4Cr6I24F6 | 36.835 | 12 | −130.06310 | −5.7375 −5.5893 | −0.155 | 0.0060 |
| Our DFT code | r2scan+rvv10 (spin) | 500 | Lu4Cr6I24F6 | 36.905 | 12 | −130.06345 | −5.7432 −5.5888 | −0.181 | 0.0052 |
| Our DFT code | r2scan+rvv10 (spin) | 500 | Lu4Cr6I24F6 | 36.915 | 12 | −130.06351 | −5.7424 −5.5896 | −0.186 | 0.0093 |
| Our DFT code | r2scan+rvv10 (spin) | 500 | Lu4Cr6I24F6 | 36.898 | 12 | −130.06348 | −5.7424 −5.5887 | −0.173 | 0.0077 |
| Our DFT code | r2scan+rvv10 (spin) | 500 | Lu4Cr6I24F6 | 36.908 | 12 | −130.06345 | −5.7433 −5.5889 | −0.184 | 0.0050 |

Further known sources of error: the choice of spin order or orbital filling.
